# Excerpts of the magnetic runs: Ga2Ir3Pb3O12 (part 3 of 3)

These runs are our DFT code's, and start from VASP's structure. Unless another functional is named they are based on r²SCAN, with a Hubbard U where the polymorph has one.

The nominal charges in Ga2Ir3Pb3O12 are Ga +3, Ir +4, Pb +2 and O -2.


Starting structure, polymorph S48, from a relaxation in r²SCAN+rVV10 that didn't meet its tolerances
atoms  volume (Å³ an atom)
40     13.948

Our DFT code, linear response in r²SCAN+U, polymorph S48, in a first state, with U in = Ir 4.0 eV, cell repeated 1×1×1
Crystal: 40 atoms, lattice volume = 557.907 Å³
Ir (atom 28 and its equivalents): n₀ = 6.9727, χ₀ = -0.2746 eV⁻¹, χ = -0.1380 eV⁻¹, U = 3.603 eV
Ir (atom 29 and its equivalents): n₀ = 6.9827, χ₀ = -0.2809 eV⁻¹, χ = -0.1402 eV⁻¹, U = 3.570 eV
Ir (atom 30 and its equivalents): n₀ = 7.0803, χ₀ = -0.3836 eV⁻¹, χ = -0.1467 eV⁻¹, U = 4.157 eV
Ir (atom 31 and its equivalents): n₀ = 6.9634, χ₀ = -0.2740 eV⁻¹, χ = -0.1382 eV⁻¹, U = 3.587 eV
Ir (atom 32 and its equivalents): n₀ = 7.0990, χ₀ = -0.3830 eV⁻¹, χ = -0.1459 eV⁻¹, U = 4.188 eV
Ir (atom 33 and its equivalents): n₀ = 6.9740, χ₀ = -0.2780 eV⁻¹, χ = -0.1392 eV⁻¹, U = 3.584 eV

Our DFT code, linear response in r²SCAN+U, polymorph S48, in the lowest state of the search below, with U in = Ir 3.78 eV, cell repeated 1×1×1
Crystal: 40 atoms, lattice volume = 557.907 Å³
Ir (atom 28 and its equivalents): n₀ = 6.9768, χ₀ = -0.2769 eV⁻¹, χ = -0.1386 eV⁻¹, U = 3.604 eV
Ir (atom 29 and its equivalents): n₀ = 6.9868, χ₀ = -0.2832 eV⁻¹, χ = -0.1408 eV⁻¹, U = 3.569 eV
Ir (atom 30 and its equivalents): n₀ = 7.0800, χ₀ = -0.3862 eV⁻¹, χ = -0.1470 eV⁻¹, U = 4.158 eV
Ir (atom 31 and its equivalents): n₀ = 6.9675, χ₀ = -0.2762 eV⁻¹, χ = -0.1387 eV⁻¹, U = 3.587 eV
Ir (atom 32 and its equivalents): n₀ = 7.0984, χ₀ = -0.3859 eV⁻¹, χ = -0.1463 eV⁻¹, U = 4.190 eV
Ir (atom 33 and its equivalents): n₀ = 6.9780, χ₀ = -0.2802 eV⁻¹, χ = -0.1398 eV⁻¹, U = 3.584 eV

U by element, polymorph S48. The U used comes from the state before the last search, as the mean over that element's sites, and the last column is how far it moves when recalculated in that search's lowest state
element  U used (eV)  from             change (eV)
Ir       3.78         linear response  0.0

Occupation-matrix control in r²SCAN+U, polymorph S48, Ir with 5 electrons on four of the cell's six Ir ions, over which the whole cell's energy is shared, while the others start as they last ended: 5 of 5 starts converged, and the lowest 5 end within 1 meV an ion of each other
above lowest (eV an ion)  gap (eV)  moments (μB)
0.0000                    0.58      O |m| 0.00 to 0.14 Ir |m| 0.01 to 0.51

Occupation-matrix control in r²SCAN+U, polymorph S48, Ir with 4 electrons on two of the cell's six Ir ions, over which the whole cell's energy is shared, while the others start as they last ended: 9 of 9 starts converged (the shell has 5 high-spin fillings), and the lowest 9 are listed
start                     above lowest (eV an ion)  gap (eV)  moments (μB)
↑ z2 xz yz xy, ↓ none     0.0000                    0.58      O |m| 0.00 to 0.14 Ir |m| 0.00 to 0.51
↑ xz yz x2-y2 xy, ↓ none  0.0000                    0.58      O |m| 0.00 to 0.14 Ir |m| 0.00 to 0.51
↑ z2 xz yz x2-y2, ↓ none  0.0000                    0.58      O |m| 0.00 to 0.14 Ir |m| 0.00 to 0.51
↑ xz yz xy, ↓ yz          0.0000                    0.58      O |m| 0.00 to 0.14 Ir |m| 0.01 to 0.51
↑ xz yz, ↓ xz yz          0.0000                    0.58      O |m| 0.00 to 0.14 Ir |m| 0.00 to 0.51
↑ yz xy, ↓ yz xy          0.0000                    0.58      O |m| 0.00 to 0.14 Ir |m| 0.00 to 0.51
↑ z2 xz x2-y2 xy, ↓ none  0.0001                    0.58      O |m| 0.00 to 0.14 Ir |m| 0.01 to 0.51
↑ z2 yz x2-y2 xy, ↓ none  0.2394                    0.05      O |m| 0.00 to 0.16 Ir |m| 0.35 to 0.54
↑ xz yz xy, ↓ xz          0.2394                    0.05      O |m| 0.00 to 0.16 Ir |m| 0.35 to 0.54

The routes to the ground state at that U, polymorph S48. Each is named for its start, which the run is free to leave. The fillings tried have the nominal charge's count of electrons, or one within an electron of it. Where none of them beat the state that the search began with, an element's lowest filling is that state's
route                          E (eV)         gap (eV)  moments (μB)
lowest of all                  -171995.34481  0.713     O |m| 0.00 to 0.10 Ir -0.49,-0.46,+0.02,+0.48,-0.02,+0.48
each element's lowest filling  -171995.18445  0.582     O |m| 0.00 to 0.14 Ir +0.51,+0.48,-0.01,+0.50,+0.01,+0.50
Our code's search              -171995.34481  0.713     O |m| 0.00 to 0.10 Ir -0.49,-0.46,+0.02,+0.48,-0.02,+0.48
U-ramping                      not converged            none

The state that goes on, after relaxation of the cell and atoms in r²SCAN+U+D4, polymorph S48
state      atoms  volume (Å³ an atom)  space group  E (eV)         gap (eV)  moments (μB)
filling 1  40     14.054               P1           -171999.71495  0.641     O |m| 0.00 to 0.12 Ir +0.52,+0.50,-0.01,+0.51,+0.01,+0.50

The primitive cell to which the supercells and wavevectors below refer, and its spins, polymorph S48
a =   7.2449   0.0502   0.0257  (Å; length 7.245)
b =   3.1444   7.0237   0.0310  (Å; length 7.695)
c =   2.2174   0.4049  11.0912  (Å; length 11.318)
element  fractional position   moment (μB)
Ir       0.1747 0.1604 0.1712  +0.52
Ir       0.2445 0.4942 0.7507  +0.49
Ir       0.8256 0.8223 0.8398  +0.51
Ir       0.7528 0.4941 0.2579  +0.50

Collinear spin orders in r²SCAN+U, polymorph S48: the lowest 14 of 33, each against parallel spins in its own supercell (rows of the matrix on the primitive cell)
supercell    spins     above parallel (meV a primitive cell)  gap (eV)
101/011/002  udduduud  -106.285                               0.81
100/020/001  uudddduu  -105.531                               0.87
100/011/002  uudddduu  -103.282                               0.88
100/011/002  ududdudu  -102.302                               0.88
101/011/002  uuuudddd  -100.791                               0.82
100/010/001  uudd      -100.529                               0.86
100/010/002  uudddduu  -98.469                                0.87
200/010/001  udduduud  -97.627                                0.76
100/010/002  ududdudu  -97.207                                0.84
200/010/001  uuuudddd  -96.035                                0.77
100/010/001  udud      -95.214                                0.83
101/011/002  uuuddddu  -71.386                                0.79
101/011/002  udddduuu  -70.893                                0.80
100/011/002  uduududd  -70.286                                0.83

The order that is called the lowest from here on, polymorph S48
udduduud in 101/011/002

Heisenberg fit, E = −Σ J s·s′ over pairs of unit spins within 7.0 Å, polymorph S48: 33 orders, rms energy 71.097 meV, rms miss of an order that is left out 7.221 meV
pair   distance (Å)  pairs a cell  J (meV)         error (meV)
Ir–Ir  3.10–3.10     1             -25.830         1.168
Ir–Ir  3.13–3.13     1             -18.598         1.168
Ir–Ir  5.14–5.14     1             -1.455          1.067
Ir–Ir  5.17–5.17     1             -1.492          1.061
Ir–Ir  5.24–5.24     1             -0.727          1.065
Ir–Ir  5.28–5.28     1             -0.754          1.056
Ir–Ir  5.30–5.30     1             -0.817          1.034
Ir–Ir  5.92–5.92     1             -1.721          0.856
Ir–Ir  6.02–6.04     3             -1.121          0.546
Ir–Ir  6.12–6.12     1             not determined
Ir–Ir  6.23–6.23     1             not determined
Ir–Ir  6.87–6.87     1             not determined
Ir–Ir  6.89–6.90     1             not determined

Our DFT code, HSE06, polymorph S48, the lowest order, run in supercell 101/011/002
Crystal: 80 atoms, lattice volume = 1124.353 Å³
Magnetization: 0.0000 μB (382.0000 up, 382.0000 down)
Absolute magnetization: 7.9160 μB (∫|ρ↑−ρ↓|, with the PAW one-centre terms)
E sigma→0 (E₀):  -343623.084876 eV

Our DFT code, HSE06, polymorph S48, a rival (uuuudddd in 101/011/002), run in supercell 101/011/002
Crystal: 80 atoms, lattice volume = 1124.353 Å³
Magnetization: 0.0000 μB (382.0000 up, 382.0000 down)
Absolute magnetization: 7.9356 μB (∫|ρ↑−ρ↓|, with the PAW one-centre terms)
E sigma→0 (E₀):  -343623.061835 eV


Classical Monte Carlo on the fitted couplings, without anisotropy, polymorph S48. Those that aren't determined keep the damped fit's own values. The order parameter m is the root of the spins' share in their strongest wavevector, and the other columns are the largest cell's. χ is from the net moment's mean square with nothing subtracted, so in a cell with a net moment it grows with the cell
T (K)  m, 576 spins  m, 1024 spins  m, 4608 spins  C (k_B a spin)  χ (μB/T a spin)  net moment / saturation  wavevector
4.36   0.888         0.887          0.880          1.13            0.00022          0.002                    0 0 0
5.38   0.856         0.855          0.840          0.99            0.000212         0.002                    0 0 0
7.15   0.810         0.803          0.794          1.19            0.000199         0.002                    0 0 0
9.48   0.716         0.703          0.699          1.45            0.000219         0.003                    0 0 0
11.7   0.596         0.597          0.560          1.29            0.000197         0.003                    0 0 0
15.6   0.289         0.229          0.151          0.98            0.000204         0.003                    0 0.083 0.875
20     0.227         0.180          0.095          0.65            0.000198         0.004                    0 0.083 0
25.5   0.199         0.157          0.083          0.55            0.000216         0.004                    0 0 0.125
33.9   0.186         0.144          0.075          0.63            0.000208         0.005                    0 0 0.125

Peaks in that Monte Carlo, polymorph S48
spins  peak of m's variance (K)  maximum of smoothed C (K)  its height (k_B a spin)
576    13.25                     12.6                       1.45
1024   13.98                     13.5                       1.52
4608   13.7                      10                         1.34
peak of m's variance for 8 sets of couplings drawn from the fit's errors, each cooled through half as many temperatures, 576 spins (K): 18.0, 18.37, 15.94, 21.98, 16.53, 22.98, 19.13, 19.56
their standard deviation (K): 2.45
m at the lowest temperature (2 K), from the smallest cell to the largest: 0.951, 0.951, 0.945
the largest cell's strongest wavevector at the 28 temperatures below the peak: 0 0 0 at 28
its highest m there: 0.945

The lowest order after its own relaxation in r²SCAN+U+D4, polymorph S48. A supercell has its own k-mesh, so this energy doesn't compare with the primitive cell's
state         atoms  volume (Å³ an atom)  space group  E (eV)         gap (eV)  moments (μB)
lowest order  80     14.016               P1           -343999.75286  0.793     Ir |m| 0.01 to 0.50



Our DFT code, the lowest of the runs with spin–orbit coupling, polymorph S48. Fully relativistic potentials give this energy a zero of its own.
  R²SCAN+U gives a shell that isn't half full too little orbital moment, in an f shell by several times, so its orbital and total
  moments here are unreliable
Magnetization: |M| = 0.0000 μB,  M = (+0.0000, -0.0000, +0.0000) μB
E sigma→0 (E₀):  -343269.703309 eV
--- Hubbard shell moments (per corrected site; Tr N in electrons; μ in μ_B) ---
  shell 0 (Ir): Tr N=6.9559  μ_S=(-0.3211, -0.3416, +0.4452)  μ_L=(-0.1520, -0.1794, +0.2377)  μ=(-0.4731, -0.5210, +0.6830)
  shell 1 (Ir): Tr N=6.9681  μ_S=(+0.3059, +0.3271, -0.4277)  μ_L=(+0.1111, +0.1512, -0.2040)  μ=(+0.4169, +0.4783, -0.6317)
  shell 2 (Ir): Tr N=7.0524  μ_S=(-0.0034, +0.0048, -0.0106)  μ_L=(-0.0141, +0.0124, -0.0009)  μ=(-0.0175, +0.0171, -0.0114)
  shell 3 (Ir): Tr N=6.9444  μ_S=(+0.3286, +0.3470, -0.4528)  μ_L=(+0.1463, +0.1601, -0.2142)  μ=(+0.4748, +0.5071, -0.6670)
  shell 4 (Ir): Tr N=7.0701  μ_S=(+0.0026, -0.0037, +0.0159)  μ_L=(+0.0140, -0.0086, -0.0012)  μ=(+0.0167, -0.0123, +0.0146)
  (the other shells' lines are left out)



Our DFT code, high-frequency dielectric tensor by linear response in HSE06, polymorph S48, and the hybrid's share of exact exchange
  5.016   -0.259   -0.272
 -0.259    6.060   -0.511
 -0.272   -0.511    5.364
3 / trace = 3 / 16.439 = 0.182
Our DFT code warned that the k-mesh looks too coarse for this response.


The lowest order's own cell after that relaxation, and its moments over 0.3 μB, polymorph S48
a =  -4.0806   6.9284   0.0192  (Å; length 8.041)
b =   5.0232  -0.3628 -10.9693  (Å; length 12.070)
c = -10.3967  -7.0625  -0.0692  (Å; length 12.569)
element  fractional position   moment (μB)
Ir       0.4084 0.8290 0.2473  +0.47
Ir       0.2504 0.2498 0.7554  -0.45
Ir       0.0775 0.1600 0.2555  -0.47
Ir       0.2410 0.7416 0.7474  +0.47
Ir       0.9084 0.8290 0.7473  -0.47
Ir       0.7504 0.2498 0.2554  +0.45
Ir       0.5776 0.1600 0.7554  +0.47
Ir       0.7410 0.7416 0.2474  -0.47

Starting structure, polymorph S58 (state S349), as r²SCAN+rVV10 relaxed it
atoms  volume (Å³ an atom)
20     13.908

Our DFT code, linear response in r²SCAN+U, polymorph S58, in a first state, with U in = Ir 4.0 eV, cell repeated 2×1×1
Crystal: 40 atoms, lattice volume = 556.301 Å³
Ir (atom 14 and its equivalents): n₀ = 6.9731, χ₀ = -0.2755 eV⁻¹, χ = -0.1393 eV⁻¹, U = 3.551 eV
Ir (atom 15 and its equivalents): n₀ = 6.9702, χ₀ = -0.2720 eV⁻¹, χ = -0.1380 eV⁻¹, U = 3.572 eV
Ir (atom 16 and its equivalents): n₀ = 6.9850, χ₀ = -0.2816 eV⁻¹, χ = -0.1401 eV⁻¹, U = 3.586 eV

Our DFT code, linear response in r²SCAN+U, polymorph S58, in the lowest state of the search below, with U in = Ir 3.57 eV, cell repeated 2×1×1
Crystal: 40 atoms, lattice volume = 556.301 Å³
Ir (atom 14 and its equivalents): n₀ = 6.9812, χ₀ = -0.2794 eV⁻¹, χ = -0.1403 eV⁻¹, U = 3.547 eV
Ir (atom 15 and its equivalents): n₀ = 6.9777, χ₀ = -0.2762 eV⁻¹, χ = -0.1391 eV⁻¹, U = 3.568 eV
Ir (atom 16 and its equivalents): n₀ = 6.9933, χ₀ = -0.2867 eV⁻¹, χ = -0.1414 eV⁻¹, U = 3.582 eV

U by element, polymorph S58. The U used comes from the state before the last search, as the mean over that element's sites, and the last column is how far it moves when recalculated in that search's lowest state
element  U used (eV)  from             change (eV)
Ir       3.57         linear response  0.0

Occupation-matrix control in r²SCAN+U, polymorph S58, Ir with 5 electrons: 5 of 5 starts converged (the shell has 1 high-spin filling), and the lowest 5 are listed
start                        above lowest (eV an ion)  gap (eV)  moments (μB)
↑ z2 xz yz x2-y2 xy, ↓ none  0.0000                    0.97      O |m| 0.00 to 0.15 Ir |m| 0.49 to 0.50
↑ z2 xz yz xy, ↓ xy          0.0000                    0.97      O |m| 0.00 to 0.15 Ir |m| 0.49 to 0.50
↑ z2 xz yz xy, ↓ xz          0.0000                    0.97      O |m| 0.00 to 0.15 Ir |m| 0.49 to 0.50
↑ xz yz xy, ↓ yz xy          0.0000                    0.97      O |m| 0.00 to 0.15 Ir |m| 0.49 to 0.50
↑ xz yz xy, ↓ xz xy          0.1086                    0.00      O |m| 0.01 to 0.14 Ir |m| 0.05 to 0.48

The routes to the ground state at that U, polymorph S58. Each is named for its start, which the run is free to leave. The fillings tried have the nominal charge's count of electrons, or one within an electron of it. Where none of them beat the state that the search began with, an element's lowest filling is that state's
route                          E (eV)         gap (eV)  moments (μB)
lowest of all                  -85998.3174    1.359     Ir +0.47,-0.48,+0.49
each element's lowest filling  -85998.21641   0.968     O |m| 0.00 to 0.15 Ir +0.49,+0.50,+0.50
Our code's search              -85998.3174    1.359     Ir +0.47,-0.48,+0.49
U-ramping                      not converged            none

The state that goes on, after relaxation of the cell and atoms in r²SCAN+U+D4, polymorph S58
state      atoms  volume (Å³ an atom)  space group  E (eV)        gap (eV)  moments (μB)
filling 1  20     14.082               P1           -86000.50699  1.166     O |m| 0.00 to 0.13 Ir +0.50,+0.51,+0.51

The primitive cell to which the supercells and wavevectors below refer, and its spins, polymorph S58
a =   6.0737   0.2832   0.1575  (Å; length 6.082)
b =   2.3301   6.6985   0.1765  (Å; length 7.094)
c =   0.6919   2.8507   7.1043  (Å; length 7.686)
element  fractional position   moment (μB)
Ir       0.6792 0.3321 0.1759  +0.50
Ir       0.4932 0.9959 0.4986  +0.51
Ir       0.8508 0.6547 0.8306  +0.51

Collinear spin orders in r²SCAN+U, polymorph S58: the lowest 14 of 30, each against parallel spins in its own supercell (rows of the matrix on the primitive cell)
supercell    spins   above parallel (meV a primitive cell)  gap (eV)
100/010/002  ududud  -79.661                                1.48
100/020/001  uudddu  -78.399                                1.51
101/010/002  ududud  -78.121                                1.52
110/020/001  uudddu  -76.810                                1.51
100/011/002  uudddu  -75.310                                1.50
100/010/001  udu     -71.817                                1.43
200/010/001  ududud  -70.936                                1.47
101/011/002  uudddu  -70.765                                1.50
200/010/001  uddduu  -60.969                                1.48
100/011/002  uuuddd  -60.678                                1.49
101/011/002  uuuddd  -59.006                                1.46
100/010/001  udd     -57.625                                1.34
101/010/002  uddduu  -55.713                                1.43
100/010/002  uddduu  -51.701                                1.43

The order that is called the lowest from here on, polymorph S58
ududud in 100/010/002


Our DFT code, HSE06, polymorph S58, the lowest order, run in supercell 100/010/002
Crystal: 40 atoms, lattice volume = 563.286 Å³
Magnetization: 0.0000 μB (191.0000 up, 191.0000 down)
Absolute magnetization: 5.7412 μB (∫|ρ↑−ρ↓|, with the PAW one-centre terms)
E sigma→0 (E₀):  -171811.499443 eV

Our DFT code, HSE06, polymorph S58, a rival (udu in 100/010/001), run in supercell 100/010/002
Crystal: 40 atoms, lattice volume = 563.286 Å³
Magnetization: 2.0000 μB (192.0000 up, 190.0000 down)
Absolute magnetization: 5.7733 μB (∫|ρ↑−ρ↓|, with the PAW one-centre terms)
E sigma→0 (E₀):  -171811.480509 eV

That rival above the lowest order, polymorph S58. It is the closest among the orders that fit one supercell with the lowest, kept their moments before the hybrid and differ from it in the fitted pairs' alignments. The hybrid's difference is rounded to a hundredth of a meV
functional  meV a primitive cell
r²SCAN+U    7.844
HSE06       9.470
other orders that lie below that rival in r²SCAN+U and weren't run in HSE06: 4, the nearest within 1.262 meV of the lowest



The lowest order after its own relaxation in r²SCAN+U+D4, polymorph S58. A supercell has its own k-mesh, so this energy doesn't compare with the primitive cell's
state         atoms  volume (Å³ an atom)  space group  E (eV)         gap (eV)  moments (μB)
lowest order  40     14.048               P1           -172001.19085  1.484     Ir +0.48,-0.49,+0.50,-0.48,+0.49,-0.50



Our DFT code, the lowest of the runs with spin–orbit coupling, polymorph S58. Fully relativistic potentials give this energy a zero of its own.
  R²SCAN+U gives a shell that isn't half full too little orbital moment, in an f shell by several times, so its orbital and total
  moments here are unreliable
Magnetization: |M| = 0.0000 μB,  M = (-0.0000, -0.0000, +0.0000) μB
E sigma→0 (E₀):  -171636.227237 eV
--- Hubbard shell moments (per corrected site; Tr N in electrons; μ in μ_B) ---
  shell 0 (Ir): Tr N=6.9529  μ_S=(-0.1313, -0.2672, +0.5613)  μ_L=(+0.0452, -0.1856, +0.1716)  μ=(-0.0861, -0.4529, +0.7330)
  shell 1 (Ir): Tr N=6.9575  μ_S=(+0.1426, +0.2174, -0.5608)  μ_L=(+0.0604, -0.0799, -0.1995)  μ=(+0.2030, +0.1375, -0.7603)
  shell 2 (Ir): Tr N=6.9608  μ_S=(-0.1670, -0.2623, +0.5641)  μ_L=(-0.1372, -0.1838, +0.2786)  μ=(-0.3042, -0.4461, +0.8427)
  shell 3 (Ir): Tr N=6.9529  μ_S=(+0.1313, +0.2672, -0.5613)  μ_L=(-0.0452, +0.1856, -0.1716)  μ=(+0.0861, +0.4529, -0.7330)
  shell 4 (Ir): Tr N=6.9575  μ_S=(-0.1426, -0.2174, +0.5608)  μ_L=(-0.0604, +0.0799, +0.1995)  μ=(-0.2030, -0.1375, +0.7603)
  (the other shells' lines are left out)



Our DFT code, high-frequency dielectric tensor by linear response in HSE06, polymorph S58, and the hybrid's share of exact exchange
  5.356    0.034   -0.048
  0.034    5.043   -0.230
 -0.048   -0.230    5.782
3 / trace = 3 / 16.182 = 0.185
Our DFT code warned that the k-mesh looks too coarse for this response.

On the structure relaxed in r2SCAN+EpsX+D4, polymorph S58 (40 atoms, P1, 13.853 Å³ an atom). The gaps are between the points of a coarse k-mesh, and so are upper limits
method and order                E (eV)         gap (eV)  net moment (μB)  moments (μB)
r2SCAN+EpsX+D4, lowest order    -171975.62496  2.068     0.0              Ir +0.47,-0.48,+0.48,-0.47,+0.48,-0.48
r2SCAN+EpsX+D4, parallel spins  -171975.41776  1.626     6.0              O |m| 0.00 to 0.15 Ir +0.49,+0.50,+0.50,+0.49,+0.50,+0.50
HSE06+D4, lowest order          -171822.41147  1.557     0.0              Ir +0.46,-0.46,+0.47,-0.46,+0.46,-0.47

The lowest order's own cell after that relaxation, and its moments over 0.3 μB, polymorph S58
a =   6.0363   0.2764   0.1513  (Å; length 6.045)
b =   2.3098   6.6646   0.1730  (Å; length 7.056)
c =  -0.9518  -0.9927  13.9556  (Å; length 14.023)
element  fractional position   moment (μB)
Ir       0.6802 0.4185 0.0877  +0.47
Ir       0.4936 0.2454 0.2493  -0.48
Ir       0.8501 0.0706 0.4153  +0.48
Ir       0.6802 0.9185 0.5877  -0.47
Ir       0.4936 0.7453 0.7493  +0.48
Ir       0.8501 0.5706 0.9153  -0.48
